# A pull to the peak of the stress for S4: NaZn2AsSe

Its self-consistent runs, the preliminary ones and those for corrections included. Energies and band edges depend on the cutoff and k-points, and different programs and functionals share no zero. A gap that is reported also takes in k-points off these meshes
| Program | Functional | Cutoff (eV) | Cell | Å³/atom | k-points | Energy (eV) | Band edges on its mesh (eV) | Pressure (GPa) | Largest force (eV/Å) |
| --- | --- | --- | --- | --- | --- | --- | --- | --- | --- |
| Our DFT code | r2scan+rvv10 | 500 | Na2Zn4As2Se2 | 21.154 | 27 | −36961.72032 | 7.4197 8.2701 | −0.015 | 0.0013 |
| Our DFT code | r2scan+rvv10 | 500 | Na2Zn4As2Se2 | 21.455 | 27 | −36961.71173 | 7.2072 8.0391 | −0.817 | 0.0001 |
| Our DFT code | r2scan+rvv10 | 500 | Na2Zn4As2Se2 | 21.180 | 27 | −36961.72039 | 7.4028 8.2498 | −0.086 | 0.0012 |
| Our DFT code | r2scan+rvv10 | 500 | Na2Zn4As2Se2 | 21.178 | 27 | −36961.72039 | 7.4037 8.2507 | −0.083 | 0.0014 |
| Our DFT code | r2scan+rvv10 | 500 | Na2Zn4As2Se2 | 21.516 | 27 | −36961.67698 | 7.2966 8.0962 | −0.157 | 0.0002 |
| Our DFT code | r2scan+rvv10 | 500 | Na2Zn4As2Se2 | 21.681 | 27 | −36961.68017 | 7.1793 7.9763 | −0.583 | 0.0002 |
| Our DFT code | r2scan+rvv10 | 500 | Na2Zn4As2Se2 | 21.685 | 27 | −36961.68017 | 7.1766 7.9734 | −0.595 | 0.0008 |
| Our DFT code | r2scan+rvv10 | 500 | Na2Zn4As2Se2 | 22.349 | 27 | −36961.53969 | 6.9163 7.5920 | −1.064 | 0.0002 |
| Our DFT code | r2scan+rvv10 | 500 | Na2Zn4As2Se2 | 22.397 | 27 | −36961.54001 | 6.8848 7.5601 | −1.180 | 0.0017 |
| Our DFT code | r2scan+rvv10 | 500 | Na2Zn4As2Se2 | 23.101 | 27 | −36961.31414 | 6.6390 7.1340 | −1.571 | 0.0037 |
| Our DFT code | r2scan+rvv10 | 500 | Na2Zn4As2Se2 | 23.160 | 27 | −36961.31450 | 6.6017 7.0997 | −1.715 | 0.0080 |
| Our DFT code | r2scan+rvv10 | 500 | Na2Zn4As2Se2 | 23.918 | 27 | −36961.01725 |  | −2.043 | 0.0030 |
| Our DFT code | r2scan+rvv10 | 500 | Na2Zn4As2Se2 | 23.956 | 27 | −36961.01740 |  | −2.128 | 0.0041 |
| Our DFT code | r2scan+rvv10 | 500 | Na2Zn4As2Se2 | 24.749 | 27 | −36960.66092 |  | −2.411 | 0.0039 |
| Our DFT code | r2scan+rvv10 | 500 | Na2Zn4As2Se2 | 24.749 | 42 | −36960.66046 |  | −2.412 | 0.0030 |
| Our DFT code | r2scan+rvv10 | 500 | Na2Zn4As2Se2 | 24.776 | 42 | −36960.66054 |  | −2.467 | 0.0058 |
| Our DFT code | r2scan+rvv10 | 500 | Na2Zn4As2Se2 | 25.596 | 42 | −36960.25731 |  | −2.703 | 0.0096 |
| Our DFT code | r2scan+rvv10 | 500 | Na2Zn4As2Se2 | 26.415 | 42 | −36959.82220 |  | −2.822 | 0.0029 |
| Our DFT code | r2scan+rvv10 | 500 | Na2Zn4As2Se2 | 27.234 | 42 | −36959.48752 |  | −1.657 | 0.0020 |
| Our DFT code | r2scan+rvv10 | 500 | Na2Zn4As2Se2 | 27.006 | 42 | −36959.49315 |  | −1.296 | 0.0045 |
| Our DFT code | r2scan+rvv10 | 500 | Na2Zn4As2Se2 | 26.953 | 42 | −36959.49336 |  | −1.201 | 0.0058 |
| Our DFT code | r2scan+rvv10 | 500 | Na2Zn4As2Se2 | 26.005 | 42 | −36960.04172 |  | −2.772 | 0.0062 |
| Our DFT code | r2scan+rvv10 | 500 | Na2Zn4As2Se2 | 26.031 | 42 | −36960.04180 |  | −2.818 | 0.0074 |
| Our DFT code | r2scan+rvv10 | 500 | Na2Zn4As2Se2 | 26.824 | 42 | −36959.59880 |  | −2.840 | 0.0058 |
| Our DFT code | r2scan+rvv10 | 500 | Na2Zn4As2Se2 | 26.850 | 42 | −36959.59887 |  | −2.884 | 0.0058 |
| Our DFT code | r2scan+rvv10 | 500 | Na2Zn4As2Se2 | 26.632 | 42 | −36959.71095 |  | −2.869 | 0.0043 |
| Our DFT code | r2scan+rvv10 | 500 | Na2Zn4As2Se2 | 27.068 | 42 | −36959.53979 |  | −2.061 | 0.0006 |
| Our DFT code | r2scan+rvv10 | 500 | Na2Zn4As2Se2 | 26.841 | 42 | −36959.54413 |  | −1.691 | 0.0031 |
| Our DFT code | r2scan+rvv10 | 500 | Na2Zn4As2Se2 | 26.817 | 42 | −36959.54415 |  | −1.648 | 0.0032 |
